# Carrier masses: Th4Sc2Pd2O13, polymorph S3

The nominal charges in Th4Sc2Pd2O13 are Th +4, Sc +3, Pd +2 and O -2.

Band edges (VASP, r²SCAN without spin–orbit coupling; interpolated by BoltzTraP2)
| State | Share that it stands for at 300 K | k-points | Valence top (eV) | Conduction bottom (eV) | Gap (eV) | Fit's miss at held-out points (meV) |
| --- | --- | --- | --- | --- | --- | --- |
| S3 | 1.00 | 84 | 6.071 | 7.475 | 1.405 | 0.1 |

Effective masses at 300 K and a net doping of 10¹⁷ per cm³, in mₑ (BoltzTraP2; the conductivity mass is the harmonic mean of three perpendicular axes; k and [u v w], a lattice direction within 8°, refer to the cell that was run, which may be oblique and unlike the conventional one, and directions in round brackets are Cartesian in its frame; ± is the largest change with a tenth of the k-points left out)
| State | Carriers | Edge's character in the run that relaxed the cell | Edge at k | Valleys there, with spin | Band's width (eV) | Conductivity mass | Lightest | Heaviest | Density-of-states mass |
| --- | --- | --- | --- | --- | --- | --- | --- | --- | --- |
| S3 | holes | Pd d 61%, O p 34% | (0, 0.5, 0.5) | 2 | 0.16 | 10.8 ± 0.1 | 4.1 along [1 0 0] | over 30 along [0 0 1] | 6.4 |
| S3 | electrons | Pd d 64%, O p 24% | (0, 0, 0.5) | 2 | 0.21 | 12.1 ± 0.1 | 5.2 along (0.98, −0.17, 0.00) | over 30 along [0 0 1] | 6.8 |

The undoped crystal, with the gap for atoms at rest widened by 1.86 eV, as the dielectric-dependent hybrid of r²SCAN widens it
| State | T (K) | Gap (eV) | N_c (per cm³) | N_v (per cm³) | Carriers of each kind (per cm³) |
| --- | --- | --- | --- | --- | --- |
| S3 | 300 | 3.26 | 4.4×10²⁰ | 4.1×10²⁰ | 1.7×10⁻⁷ |
| S3 | 600 | 3.26 | 8.4×10²⁰ | 8.3×10²⁰ | 1.7×10⁷ |
| S3 | 900 | 3.26 | 1.2×10²¹ | 1.3×10²¹ | 9.1×10¹¹ |

No mobility from the Boltzmann equation
For holes: The holes' conductivity mass is over 3 electron masses, so they would go only about an atomic spacing between collisions, and band transport doesn't describe them.
For electrons: The electrons' conductivity mass is over 3 electron masses, so they would go only about an atomic spacing between collisions, and band transport doesn't describe them.

Wall time and hardware
VASP, r²SCAN, the density and the bands at 84 k-points, with their fit; 42 atoms; 8868 s on 16 CPUs (AMD EPYC)
BoltzTraP2, four fits of the bands with their transport sums; 42 atoms; 10 s on 4 CPUs (AMD EPYC)
BoltzTraP2, one fit with the sums for the Hall factor; 42 atoms; 11 s on 16 CPUs (AMD EPYC)
